# A shear to the peak of the stress for F1-1: Zn3Ga8Co

Its self-consistent runs, the preliminary ones and those for corrections included. Energies and band edges depend on the cutoff and k-points, and different programs and functionals share no zero
| Program | Functional | Cutoff (eV) | Cell | Å³/atom | k-points | Energy (eV) | Pressure (GPa) | Largest force (eV/Å) |
| --- | --- | --- | --- | --- | --- | --- | --- | --- |
| Our DFT code | r2scan+rvv10 | 500 | Co1Zn3Ga8 | 15.728 | 27 | −45417.56017 | −0.004 | 0.0006 |
| Our DFT code | r2scan+rvv10 | 500 | Co1Zn3Ga8 | 15.728 | 59 | −45417.54694 | 0.011 | 0.0216 |
| Our DFT code | r2scan+rvv10 | 500 | Co1Zn3Ga8 | 15.741 | 59 | −45417.54830 | 0.009 | 0.0091 |
| Our DFT code | r2scan+rvv10 | 500 | Co1Zn3Ga8 | 15.741 | 116 | −45417.52933 | 0.005 | 0.0011 |
| Our DFT code | r2scan+rvv10 | 500 | Co1Zn3Ga8 | 15.898 | 116 | −45417.51636 | −0.944 | 0.0004 |
| Our DFT code | r2scan+rvv10 | 500 | Co1Zn3Ga8 | 15.898 | 116 | −45417.52442 | −0.802 | 0.0023 |
| Our DFT code | r2scan+rvv10 | 500 | Co1Zn3Ga8 | 15.898 | 116 | −45417.52374 | −0.795 | 0.0016 |
| Our DFT code | r2scan+rvv10 | 500 | Co1Zn3Ga8 | 15.752 | 116 | −45417.53037 | 0.017 | 0.0008 |
| Our DFT code | r2scan+rvv10 | 500 | Co1Zn3Ga8 | 15.753 | 116 | −45417.53039 | −0.001 | 0.0012 |
| Our DFT code | r2scan+rvv10 | 500 | Co1Zn3Ga8 | 15.788 | 116 | −45417.49598 | 0.116 | 0.0010 |
| Our DFT code | r2scan+rvv10 | 500 | Co1Zn3Ga8 | 15.788 | 116 | −45417.50012 | −0.013 | 0.0015 |
| Our DFT code | r2scan+rvv10 | 500 | Co1Zn3Ga8 | 15.784 | 116 | −45417.50014 | 0.002 | 0.0009 |
| Our DFT code | r2scan+rvv10 | 500 | Co1Zn3Ga8 | 15.765 | 116 | −45417.52100 | 0.028 | 0.0017 |
| Our DFT code | r2scan+rvv10 | 500 | Co1Zn3Ga8 | 15.760 | 116 | −45417.52201 | 0.002 | 0.0007 |
| Our DFT code | r2scan+rvv10 | 500 | Co1Zn3Ga8 | 15.759 | 116 | −45417.52204 | 0.003 | 0.0018 |
| Our DFT code | r2scan+rvv10 | 500 | Co1Zn3Ga8 | 15.760 | 116 | −45417.52204 | −0.000 | 0.0015 |
| Our DFT code | r2scan+rvv10 | 500 | Co1Zn3Ga8 | 15.766 | 116 | −45417.51169 | 0.005 | 0.0020 |
| Our DFT code | r2scan+rvv10 | 500 | Co1Zn3Ga8 | 15.769 | 116 | −45417.51167 | 0.002 | 0.0011 |
| Our DFT code | r2scan+rvv10 | 500 | Co1Zn3Ga8 | 15.769 | 116 | −45417.51166 | 0.001 | 0.0011 |
| Our DFT code | r2scan+rvv10 | 500 | Co1Zn3Ga8 | 15.779 | 116 | −45417.50004 | 0.007 | 0.0011 |
| Our DFT code | r2scan+rvv10 | 500 | Co1Zn3Ga8 | 15.784 | 116 | −45417.50014 | −0.002 | 0.0012 |
| Our DFT code | r2scan+rvv10 | 500 | Co1Zn3Ga8 | 15.799 | 116 | −45417.48723 | −0.003 | 0.0018 |
| Our DFT code | r2scan+rvv10 | 500 | Co1Zn3Ga8 | 15.798 | 116 | −45417.48722 | 0.001 | 0.0009 |
| Our DFT code | r2scan+rvv10 | 500 | Co1Zn3Ga8 | 15.811 | 116 | −45417.47154 | 0.007 | 0.0017 |
| Our DFT code | r2scan+rvv10 | 500 | Co1Zn3Ga8 | 15.810 | 116 | −45417.47157 | −0.005 | 0.0010 |
| Our DFT code | r2scan+rvv10 | 500 | Co1Zn3Ga8 | 15.810 | 116 | −45417.47158 | 0.000 | 0.0012 |
| Our DFT code | r2scan+rvv10 | 500 | Co1Zn3Ga8 | 15.822 | 116 | −45417.45103 | 0.008 | 0.0014 |
| Our DFT code | r2scan+rvv10 | 500 | Co1Zn3Ga8 | 15.822 | 116 | −45417.45109 | 0.002 | 0.0015 |
| Our DFT code | r2scan+rvv10 | 500 | Co1Zn3Ga8 | 15.834 | 116 | −45417.42425 | 0.015 | 0.0009 |
| Our DFT code | r2scan+rvv10 | 500 | Co1Zn3Ga8 | 15.836 | 116 | −45417.42426 | −0.002 | 0.0009 |
| Our DFT code | r2scan+rvv10 | 500 | Co1Zn3Ga8 | 15.851 | 116 | −45417.39097 | 0.010 | 0.0007 |
| Our DFT code | r2scan+rvv10 | 500 | Co1Zn3Ga8 | 15.865 | 116 | −45417.35126 | 0.033 | 0.0007 |
| Our DFT code | r2scan+rvv10 | 500 | Co1Zn3Ga8 | 15.871 | 116 | −45417.35136 | 0.002 | 0.0007 |
| Our DFT code | r2scan+rvv10 | 500 | Co1Zn3Ga8 | 15.890 | 116 | −45417.30534 | 0.006 | 0.0007 |
| Our DFT code | r2scan+rvv10 | 500 | Co1Zn3Ga8 | 15.890 | 116 | −45417.30540 | 0.000 | 0.0010 |
| Our DFT code | r2scan+rvv10 | 500 | Co1Zn3Ga8 | 15.910 | 116 | −45417.25537 | −0.001 | 0.0118 |
| Our DFT code | r2scan+rvv10 | 500 | Co1Zn3Ga8 | 15.907 | 116 | −45417.25591 | 0.006 | 0.0070 |
| Our DFT code | r2scan+rvv10 | 500 | Co1Zn3Ga8 | 15.972 | 116 | −45417.05330 | 0.110 | 0.0064 |
| Our DFT code | r2scan+rvv10 | 500 | Co1Zn3Ga8 | 15.991 | 116 | −45417.05372 | 0.010 | 0.0040 |
| Our DFT code | r2scan+rvv10 | 500 | Co1Zn3Ga8 | 15.994 | 116 | −45417.05363 | −0.004 | 0.0032 |
| Our DFT code | r2scan+rvv10 | 500 | Co1Zn3Ga8 | 16.078 | 116 | −45416.85025 | 0.288 | 0.0065 |
| Our DFT code | r2scan+rvv10 | 500 | Co1Zn3Ga8 | 16.132 | 116 | −45416.85281 | −0.016 | 0.0109 |
| Our DFT code | r2scan+rvv10 | 500 | Co1Zn3Ga8 | 16.129 | 116 | −45416.85298 | −0.002 | 0.0104 |
| Our DFT code | r2scan+rvv10 | 500 | Co1Zn3Ga8 | 15.951 | 116 | −45417.15614 | −0.033 | 0.0123 |
| Our DFT code | r2scan+rvv10 | 500 | Co1Zn3Ga8 | 15.944 | 116 | −45417.15637 | 0.014 | 0.0046 |
| Our DFT code | r2scan+rvv10 | 500 | Co1Zn3Ga8 | 15.946 | 116 | −45417.15636 | 0.002 | 0.0041 |
| Our DFT code | r2scan+rvv10 | 500 | Co1Zn3Ga8 | 16.062 | 116 | −45416.95076 | −0.045 | 0.0036 |
| Our DFT code | r2scan+rvv10 | 500 | Co1Zn3Ga8 | 16.055 | 116 | −45416.95014 | 0.002 | 0.0047 |
| Our DFT code | r2scan+rvv10 | 500 | Co1Zn3Ga8 | 15.970 | 116 | −45417.10516 | −0.011 | 0.0128 |
| Our DFT code | r2scan+rvv10 | 500 | Co1Zn3Ga8 | 15.968 | 116 | −45417.10521 | −0.001 | 0.0121 |
